# Phonons of ZrO2 in DFT: ZrBClO3

Calculated with VASP (r²SCAN+rVV10) and phonopy.

## The displacements

| Run | Atom | Displacement (Å) | Energy above the undisplaced cell (meV) | Restoring force over displacement (eV/Å²) | Electronic steps |
| --- | --- | --- | --- | --- | --- |
| 1 | O 1 | −0.0032 0.0000 0.0197 | 2.41 | 11.177 | 10 |
| 2 | O 1 | −0.0175 0.0000 −0.0097 | 3.80 | 16.186 | 10 |
| 3 | O 1 | −0.0014 −0.0178 0.0089 | 3.54 | 16.876 | 10 |
| 4 | O 17 | −0.0032 0.0000 0.0197 | 3.14 | 14.133 | 10 |
| 5 | O 17 | −0.0175 0.0000 −0.0097 | 2.81 | 12.191 | 10 |
| 6 | O 17 | −0.0014 −0.0178 0.0089 | 2.97 | 12.521 | 10 |
| 7 | Zr 65 | −0.0032 0.0000 0.0197 | 4.56 | 21.766 | 9 |
| 8 | Zr 65 | −0.0175 0.0000 −0.0097 | 5.20 | 22.588 | 10 |
| 9 | Zr 65 | −0.0014 −0.0178 0.0089 | 4.84 | 22.599 | 9 |
| 10 | O 1 | 0.0032 0.0000 −0.0197 | 2.81 | 10.755 | 10 |
| 11 | O 1 | 0.0175 0.0000 0.0097 | 3.48 | 16.050 | 10 |
| 12 | O 1 | 0.0014 0.0178 −0.0089 | 4.13 | 17.294 | 10 |
| 13 | O 17 | 0.0032 0.0000 −0.0197 | 3.36 | 14.135 | 10 |
| 14 | O 17 | 0.0175 0.0000 0.0097 | 2.85 | 11.928 | 10 |
| 15 | O 17 | 0.0014 0.0178 −0.0089 | 2.88 | 12.553 | 10 |
| 16 | Zr 65 | 0.0032 0.0000 −0.0197 | 4.97 | 21.791 | 10 |
| 17 | Zr 65 | 0.0175 0.0000 0.0097 | 4.81 | 23.299 | 10 |
| 18 | Zr 65 | 0.0014 0.0178 −0.0089 | 5.11 | 23.026 | 10 |

## The run that the report quotes

```
DAV:   4    -0.151343848188E+04    0.11539E-01   -0.12226E-01  1440   0.105E+00    0.281E-01
DAV:   5    -0.151343835200E+04    0.12989E-03   -0.16905E-02  1520   0.268E-01    0.178E-01
DAV:   6    -0.151343761271E+04    0.73929E-03   -0.30155E-03  1368   0.168E-01    0.253E-02
DAV:   7    -0.151343759126E+04    0.21446E-04   -0.19362E-04  1328   0.383E-02    0.157E-02
DAV:   8    -0.151343757266E+04    0.18604E-04   -0.48195E-05  1320   0.165E-02    0.515E-03
DAV:   9    -0.151343757766E+04   -0.50069E-05   -0.27912E-06   736   0.886E-03    0.197E-03
DAV:  10    -0.151343757898E+04   -0.13202E-05   -0.16817E-06   736   0.610E-03
   1 F= -.15134376E+04 E0= -.15134376E+04  d E =-.286921E-12
```

```
  FREE ENERGIE OF THE ION-ELECTRON SYSTEM (eV)
  ---------------------------------------------------
  free  energy   TOTEN  =     -1513.43757898 eV

  energy  without entropy=    -1513.43757898  energy(sigma->0) =    -1513.43757898
 POSITION                                       TOTAL-FORCE (eV/Angst)
 -----------------------------------------------------------------------------------
    -10.59483     -9.63421      4.36679         0.002031     -0.008866      0.011543
     -5.46385     -9.63421      4.37207         0.004517      0.000109      0.005710
    -10.59483     -4.40190      4.36679        -0.005053     -0.005228      0.000133
     -5.46385     -4.40190      4.37207         0.009857     -0.002503     -0.037360
    -11.44118     -9.63421      9.59351         0.001073     -0.009809      0.012473
     -6.31020     -9.63421      9.59880         0.000802     -0.011882      0.015551
     -9.74848     -4.40190     -0.85994         0.004456     -0.012960      0.021536
     -6.31020     -4.40190      9.59880        -0.000221     -0.011914      0.019610
    -10.17165     -8.67889      1.75342         0.004618      0.012525      0.008313
     -6.73338     -8.67889     12.21216        -0.008993      0.021880      0.016472
    -10.17165     -3.44657      1.75342         0.018477     -0.001150      0.010374
     -5.04067     -3.44657      1.75871        -0.008143      0.004776      0.011877
    -11.01801     -8.67889      6.98015        -0.000370      0.008123      0.013183
     -5.88703     -8.67889      6.98543         0.015440     -0.006875      0.015069
    -11.01801     -3.44657      6.98015        -0.006830      0.017625      0.017089
     -5.88703     -3.44657      6.98543         0.007493      0.021555      0.019730
     -9.13983     -9.11380     10.54918        -0.001525      0.013593      0.011079
     -4.00884     -9.11380     10.55447        -0.004921      0.004652      0.006256
     -7.44712     -3.88149      0.09574        -0.007081      0.002423      0.018983
     -4.00884     -3.88149     10.55447        -0.008236      0.004827      0.007662
     -8.29347     -9.11380      5.32246        -0.007007     -0.009584     -0.002306
     -3.16249     -9.11380      5.32775        -0.005577      0.006789     -0.000491
     -8.29347     -3.88149      5.32246        -0.002126      0.009111     -0.030400
     -3.16249     -3.88149      5.32775         0.001538      0.010004     -0.001593
     -8.36900     -6.49764      2.50176         0.009566      0.008580     -0.049719
     -3.23802     -6.49764      2.50705        -0.003454      0.004353     -0.002212
     -8.36900     -1.26533      2.50176         0.008641     -0.006959     -0.005599
     -3.23802     -1.26533      2.50705         0.003208      0.004175     -0.004455
     -9.21535     -6.49764      7.72848        -0.003563      0.002595      0.010443
     -4.08437     -6.49764      7.73377         0.013322      0.001817     -0.000250
     -7.52265     -1.26533     -2.72496         0.001283      0.010407     -0.001162
     -4.08437     -1.26533      7.73377         0.007077      0.008052     -0.004970
     -7.87030     -9.19930      2.70910         0.001961      0.007381     -0.000101
     -4.43202     -9.19930     13.16783        -0.011086     -0.000916      0.007716
     -7.87030     -3.96698      2.70910        -0.001107      0.007629     -0.051001
     -2.73932     -3.96698      2.71439        -0.007186     -0.006880      0.002773
     -8.71665     -9.19930      7.93582        -0.010978     -0.014481      0.012113
     -3.58567     -9.19930      7.94111        -0.001434     -0.007206      0.003371
     -8.71665     -3.96698      7.93582        -0.008630     -0.002903      0.018546
     -3.58567     -3.96698      7.94111         0.000069     -0.001447      0.008289
     -8.79217     -6.58314      5.11512         0.027252      0.005112     -0.069337
     -3.66119     -6.58314      5.12041         0.010044     -0.011434     -0.014680
     -8.79217     -1.35083      5.11512         0.001724      0.005526     -0.008930
     -3.66119     -1.35083      5.12041         0.004032     -0.005103     -0.003622
     -7.94582     -6.58314     -0.11160         0.003892     -0.003134      0.010841
     -4.50754     -6.58314     10.34713         0.000555     -0.004569      0.000147
     -7.94582     -1.35083     -0.11160         0.006164     -0.009246     -0.001437
     -2.81484     -1.35083     -0.10631         0.005318     -0.003820     -0.004392
     -6.06764     -7.01806      3.45744         0.014407     -0.033598     -0.055082
     -0.93666     -7.01806      3.46272        -0.004160     -0.008207     -0.009476
     -6.06764     -1.78574      3.45744        -0.004987     -0.014709     -0.017742
     -0.93666     -1.78574      3.46272        -0.002383     -0.009273     -0.010815
     -6.91399     -7.01806      8.68416        -0.001542     -0.008327      0.005226
     -1.78301     -7.01806      8.68945         0.000105     -0.011125     -0.017745
     -5.22129     -1.78574     -1.76929        -0.001816     -0.005240     -0.004499
     -1.78301     -1.78574      8.68945         0.000756     -0.010545     -0.010501
     -5.64446     -6.06273      0.84408        -0.013618      0.006708      0.008766
     -2.20619     -6.06273     11.30281        -0.013819      0.003655     -0.011633
     -5.64446     -0.83042      0.84408        -0.006958      0.000635     -0.010159
     -0.51348     -0.83042      0.84936        -0.001377      0.011369     -0.012665
     -6.49082     -6.06273      6.07080        -0.001529      0.015944     -0.065354
     -1.35984     -6.06273      6.07609         0.010776      0.015018     -0.009875
     -6.49082     -0.83042      6.07080         0.003023      0.017635     -0.014080
     -1.35984     -0.83042      6.07609        -0.002244      0.007595     -0.011406
     -7.21548     -5.44819      4.10294        -0.046910     -0.002066      0.443748
     -2.08770     -5.44819      4.12797         0.004890      0.000809      0.011157
     -7.21868     -0.21588      4.12269         0.006828      0.001994      0.013972
     -2.08770     -0.21588      4.12797         0.008001      0.001130      0.010969
     -8.06503     -5.44819      9.34941         0.011957     -0.001685     -0.021362
     -2.93405     -5.44819      9.35470         0.010426      0.000982      0.011979
     -6.37233     -0.21588     -1.10404         0.003340     -0.004169      0.013479
     -2.93405     -0.21588      9.35470         0.008387     -0.002901      0.013998
     -6.79550     -7.63259      1.50932         0.015752     -0.053513     -0.044331
     -3.35723     -7.63259     11.96806         0.016653      0.006066      0.003983
     -6.79550     -2.40028      1.50932         0.022483      0.041207     -0.010152
     -1.66452     -2.40028      1.51461         0.013066     -0.000346      0.009439
     -7.64186     -7.63259      6.73605         0.029104      0.074983     -0.041563
     -2.51088     -7.63259      6.74133        -0.002998      0.001357      0.016555
     -7.64186     -2.40028      6.73605         0.004218     -0.034828     -0.013081
     -2.51088     -2.40028      6.74133        -0.003231      0.002596      0.009784
     -9.44379     -8.06435      3.70154        -0.017269     -0.002942      0.040689
     -4.31281     -8.06435      3.70682         0.028512     -0.024202      0.004541
     -9.44379     -2.83204      3.70154        -0.023665      0.004525      0.039509
     -4.31281     -2.83204      3.70682         0.000045      0.000835      0.000366
    -10.29014     -8.06435      8.92826        -0.002898     -0.001469     -0.022594
     -5.15916     -8.06435      8.93355        -0.011982      0.003797     -0.021321
     -8.59744     -2.83204     -1.52519        -0.004620     -0.000564     -0.022837
     -5.15916     -2.83204      8.93355        -0.009697     -0.005682     -0.020949
     -9.02061    -10.24875      1.08818        -0.009149     -0.007762     -0.014160
     -5.58234    -10.24875     11.54691        -0.006552     -0.009510     -0.017603
     -9.02061     -5.01643      1.08818        -0.050637      0.010072     -0.066829
     -3.88963     -5.01643      1.09346         0.015035      0.005383     -0.022652
     -9.86697    -10.24875      6.31490        -0.004134      0.009755     -0.014230
     -4.73599    -10.24875      6.32019        -0.009513      0.008472     -0.003871
     -9.86697     -5.01643      6.31490         0.055679     -0.010169     -0.044885
     -4.73599     -5.01643      6.32019        -0.086644     -0.034440     -0.017575
 -----------------------------------------------------------------------------------
    total drift:                               -0.000937     -0.000298     -0.000646
```

## Frequencies at the wave vectors that the supercell holds, in THz

(0.500, 0.000, 0.000): 3.00 3.82 4.03 4.16 4.21 5.12 5.47 6.44 7.35 7.40 7.52 7.87 8.03 8.31 9.25 9.57 9.82 10.16 10.18 10.48 11.59 12.25 12.34 13.35 13.46 14.36 15.32 16.16 16.71 16.81 16.84 18.15 19.03 19.75 22.95 24.18

(−0.250, 0.250, 0.500): 3.26 4.10 4.18 4.53 5.07 5.31 6.06 6.14 6.99 7.03 7.32 8.07 8.54 8.81 9.45 9.78 10.26 10.83 11.09 11.67 12.10 13.01 13.17 13.61 13.99 14.19 14.41 15.34 15.99 16.34 16.73 17.53 19.79 20.48 22.03 22.76

(0.000, 0.500, 0.000): 3.47 3.47 4.10 4.10 5.74 5.74 6.72 6.72 7.18 7.18 7.78 7.78 8.55 8.55 8.92 8.92 10.01 10.01 10.56 10.56 11.45 11.45 13.77 13.77 14.06 14.06 14.95 14.95 16.21 16.21 17.42 17.42 21.39 21.39 22.58 22.58

(0.500, 0.500, 0.000): 3.55 3.55 4.36 4.36 5.00 5.00 6.06 6.06 7.62 7.62 7.71 7.71 9.01 9.01 9.28 9.28 10.33 10.33 10.63 10.63 11.86 11.86 13.37 13.37 14.32 14.32 15.32 15.32 16.19 16.19 16.64 16.64 21.37 21.37 21.81 21.81

Further known sources of error: the phonons' missing dipole–dipole term.
